# Tests for magnetic moments: TlPPo3

The nominal charges in TlPPo3 are Tl +1, P +5 and Po -2.

Fixed total moments in r²SCAN, polymorph S1. The parallel start kept small moments, so its end isn't the state with M = 0
M (μB a cell)  E (eV)         above that end (meV a cell)
1.0            -503458.42297  -0.24
2.0            -503458.42386  -1.13
4.0            -503458.29496  127.77
8.0            -503457.56066  862.07
16.0           -503451.35095  7071.78

Fixed total moments in r²SCAN, polymorph S3. The parallel start kept small moments, so its end isn't the state with M = 0
M (μB a cell)  E (eV)         above that end (meV a cell)
1.0            -503458.48232  0.56
2.0            -503458.48018  2.70
4.0            -503458.39148  91.40
8.0            -503457.57422  908.65
16.0           -503451.37742  7105.46

Fixed total moments in r²SCAN, polymorph S4. The parallel start kept small moments, so its end isn't the state with M = 0
M (μB a cell)  E (eV)         above that end (meV a cell)
1.0            -503457.71375  0.13
2.0            -503457.70093  12.95
4.0            -503457.65618  57.70
8.0            -503456.9916   722.28
16.0           -503452.02499  5688.88

Our DFT code, spin-polarised r²SCAN, polymorph S70, seeded moments: parallel (some lines and columns)
Crystal: 40 atoms, lattice volume = 1387.891 Å³
Starting moments: Σ|m| = 40 μB on 40 of 40 sites
SCF iter   1: F=-503453.925338 eV  dr2=7.40e0  M=5.652 μB ∫|m|=5.792 μB
SCF iter   2: F=-503455.607218 eV  dr2=4.38e0  M=5.228 μB ∫|m|=5.377 μB
SCF iter  21: F=-503457.872477 eV  dr2=3.21e-5  M=1.638 μB ∫|m|=2.539 μB
SCF iter  40: F=-503457.872942 eV  dr2=4.90e-8  M=1.564 μB ∫|m|=2.703 μB
SCF converged after 40 iterations
Magnetization: 1.5635 μB (360.7818 up, 359.2182 down)
Absolute magnetization: 2.7431 μB (∫|ρ↑−ρ↓|, with the PAW one-centre terms)
E sigma→0 (E₀):  -503457.854469 eV

Our DFT code, spin-polarised r²SCAN, polymorph S70, seeded moments: opposed 1 (some lines and columns)
Crystal: 40 atoms, lattice volume = 1387.891 Å³
Starting moments: Σ|m| = 40 μB on 40 of 40 sites
SCF iter   1: F=-503452.277769 eV  dr2=9.07e0  M=0.001 μB ∫|m|=5.282 μB
SCF iter   2: F=-503451.689881 eV  dr2=7.84e0  M=-0.176 μB ∫|m|=4.713 μB
SCF iter  59: F=-503457.867127 eV  dr2=4.76e-6  M=-0.014 μB ∫|m|=1.665 μB
SCF iter 117: F=-503457.865685 eV  dr2=9.10e-7  M=0.002 μB ∫|m|=1.486 μB
SCF converged after 117 iterations
Magnetization: 0.0019 μB (360.0009 up, 359.9991 down)
Absolute magnetization: 1.5150 μB (∫|ρ↑−ρ↓|, with the PAW one-centre terms)
E sigma→0 (E₀):  -503457.843562 eV

Our DFT code, spin-polarised r²SCAN, polymorph S70, seeded moments: opposed 2 (some lines and columns)
Crystal: 40 atoms, lattice volume = 1387.891 Å³
Starting moments: Σ|m| = 40 μB on 40 of 40 sites
SCF iter   1: F=-503452.343904 eV  dr2=9.02e0  M=-0.222 μB ∫|m|=4.956 μB
SCF iter   2: F=-503454.662229 eV  dr2=5.34e0  M=-0.177 μB ∫|m|=4.371 μB
SCF iter  46: F=-503457.865650 eV  dr2=1.77e-5  M=-0.171 μB ∫|m|=1.481 μB
SCF iter  90: F=-503457.865609 eV  dr2=6.09e-9  M=-0.022 μB ∫|m|=1.461 μB
SCF converged after 90 iterations
Magnetization: -0.0221 μB (359.9890 up, 360.0110 down)
Absolute magnetization: 1.4889 μB (∫|ρ↑−ρ↓|, with the PAW one-centre terms)
E sigma→0 (E₀):  -503457.843111 eV

Our DFT code, spin-polarised r²SCAN, polymorph S70, seeded moments: after the fixed-moment scan (some lines and columns)
Crystal: 40 atoms, lattice volume = 1387.891 Å³
Starting moments: Σ|m| = 0.29 μB on 2 of 40 sites
SCF iter   1: F=-503452.486265 eV  dr2=9.51e0  M=0.075 μB ∫|m|=0.101 μB
SCF iter   2: F=-503454.994395 eV  dr2=5.36e0  M=0.081 μB ∫|m|=0.110 μB
SCF iter  45: F=-503457.865800 eV  dr2=6.79e-6  M=0.021 μB ∫|m|=1.448 μB
SCF iter  89: F=-503457.865600 eV  dr2=2.35e-8  M=0.002 μB ∫|m|=1.467 μB
SCF converged after 89 iterations
Magnetization: 0.0024 μB (360.0012 up, 359.9988 down)
Absolute magnetization: 1.4950 μB (∫|ρ↑−ρ↓|, with the PAW one-centre terms)
E sigma→0 (E₀):  -503457.843076 eV

Fixed total moments in r²SCAN, polymorph S70. The parallel start kept small moments, so its end isn't the state with M = 0
M (μB a cell)  E (eV)         above that end (meV a cell)
1.0            -503457.85022  4.24
2.0            -503457.85466  -0.19
4.0            -503457.82005  34.42
8.0            -503457.58588  268.59
16.0           -503451.37533  6479.14

Fixed total moments in r²SCAN, polymorph S14. The parallel start kept small moments, so its end isn't the state with M = 0
M (μB a cell)  E (eV)         above that end (meV a cell)
1.0            -503457.55801  6.79
2.0            -503457.56632  -1.52
4.0            -503457.407    157.80
8.0            -503456.85811  706.69
16.0           -503451.78841  5776.39

Fixed total moments in r²SCAN, polymorph S5. The parallel start kept small moments, so its end isn't the state with M = 0
M (μB a cell)  E (eV)         above that end (meV a cell)
1.0            -503457.84528  -0.63
2.0            -503457.82793  16.72
4.0            -503457.65796  186.69
8.0            -503457.03336  811.29
16.0           -503451.98206  5862.59

Fixed total moments in r²SCAN, polymorph S6. The parallel start kept small moments, so its end isn't the state with M = 0
M (μB a cell)  E (eV)         above that end (meV a cell)
1.0            -503457.44665  0.20
2.0            -503457.43804  8.80
4.0            -503457.3954   51.45
8.0            -503456.85266  594.19
16.0           -503451.69083  5756.01

Fixed total moments in r²SCAN, polymorph S7. The parallel start kept small moments, so its end isn't the state with M = 0
M (μB a cell)  E (eV)         above that end (meV a cell)
1.0            -503457.79797  -0.12
2.0            -503457.77504  22.80
4.0            -503457.64981  148.04
8.0            -503456.93763  860.21
16.0           -503451.96268  5835.17

Fixed total moments in r²SCAN, polymorph S8. The parallel start kept small moments, so its end isn't the state with M = 0
M (μB a cell)  E (eV)         above that end (meV a cell)
1.0            -503457.65417  4.85
2.0            -503457.61774  41.28
4.0            -503457.54757  111.44
8.0            -503456.92153  737.48
16.0           -503452.00973  5649.28

Fixed total moments in r²SCAN, polymorph S9. The parallel start kept small moments, so its end isn't the state with M = 0
M (μB a cell)  E (eV)         above that end (meV a cell)
1.0            -503457.58669  4.17
2.0            -503457.58711  3.74
4.0            -503457.44693  143.92
8.0            -503456.76184  829.02
16.0           -503451.58944  6001.41
